# A swap for S13: KGdAl8O14

Its self-consistent runs, the preliminary ones and those for corrections included. Energies and band edges depend on the cutoff and k-points, and different programs and functionals share no zero. A gap that is reported also takes in k-points off these meshes
| Program | Functional | Cutoff (eV) | Cell | Å³/atom | k-points | Energy (eV) | Band edges on its mesh (eV) | Pressure (GPa) | Largest force (eV/Å) |
| --- | --- | --- | --- | --- | --- | --- | --- | --- | --- |
| Our DFT code | r2scan+rvv10 (spin) | 500 | K2Gd2Al16O28 | 11.148 | 11 | −46405.91738 | 5.9649 10.1255 | 0.152 | 0.0423 |
| Our DFT code | r2scan+rvv10 (spin) | 500 | K2Gd2Al16O28 | 11.161 | 11 | −46405.91864 | 5.9479 10.1233 | −0.004 | 0.0051 |
| Our DFT code | r2scan+rvv10 (spin) | 500 | K2Gd2Al16O28 | 11.161 | 38 | −46405.91864 | 5.9578 10.1234 | −0.004 | 0.0051 |
| Our DFT code | r2scan+rvv10 (spin) | 500 | K4Gd4Al32O56 | 11.161 | 6 | −92807.69515 |  |  | 0.0784 |
| Our DFT code | r2scan+rvv10 (spin) | 500 | K4Gd4Al32O56 | 11.161 | 6 | −92810.79818 | 6.3152 9.6295 | −0.825 | 0.0133 |
| Our DFT code | r2scan+rvv10 (spin) | 500 | K4Gd4Al32O56 | 11.161 | 6 | −92810.79821 | 6.3153 9.6294 | −0.825 | 0.0133 |
| Our DFT code | r2scan+rvv10 (spin) | 500 | K4Gd4Al32O56 | 11.161 | 6 | −92810.79831 | 6.3163 9.6276 | −0.819 | 0.0081 |
| Our DFT code | r2scan+rvv10 (spin) | 500 | K4Gd4Al32O56 | 11.161 | 6 | −92810.79834 | 6.3164 9.6275 | −0.819 | 0.0081 |
| Our DFT code | r2scan+rvv10 (spin) | 500 | K2Gd2Al16O28 | 11.161 | 20 | −46405.91860 | 5.9600 10.1234 | −0.004 | 0.0051 |
| Our DFT code | r2scan+rvv10 (spin) | 500 | K2Gd2Al16O28 | 11.161 | 38 | −46405.91864 | 5.9578 10.1234 |  |  |
| Our DFT code | r2scan+rvv10 (spin) | 500 | K2Gd2Al16O28 | 11.161 | 10 | −46405.91846 | 5.9479 10.1236 | −0.004 | 0.0051 |
| Our DFT code | r2scan+rvv10 (spin) | 500 | K4Gd4Al32O56 | 11.161 | 10 | −92810.79869 | 6.3203 9.6277 | −0.819 | 0.0081 |
| Our DFT code | r2scan+rvv10 (spin) | 500 | K4Gd4Al32O56 | 11.161 | 6 | −92811.83697 | 5.9471 10.1250 | 0.004 | 0.0024 |
